# The removal of an element for F1-1: Mg5Zn4O2F14

Its self-consistent runs, the preliminary ones and those for corrections included. Energies and band edges depend on the cutoff and k-points, and different programs and functionals share no zero
| Program | Functional | Cutoff (eV) | Cell | Å³/atom | k-points | Energy (eV) | Pressure (GPa) | Largest force (eV/Å) |
| --- | --- | --- | --- | --- | --- | --- | --- | --- |
| VASP | r2scan+rvv10 (spin) | 500 | Zn4O2F14 | 13.074 | 14 | −106.68292 |  | 0.5316 |
| VASP | r2scan+rvv10 | 600 | Zn4O2F14 | 12.687 | 21 | −106.71435 | −0.001 | 0.0154 |
| VASP | r2scan+rvv10 | 600 | Zn4O2F14 | 12.693 | 32 | −106.72573 | −0.074 | 0.0125 |
| VASP | r2scan+rvv10 (spin) | 500 | F4 | 16.223 | 26 | −11.47967 |  | 0.2208 |
| VASP | r2scan+rvv10 | 600 | F4 | 12.838 | 18 | −11.53377 | −0.118 | 0.0324 |
| VASP | r2scan+rvv10 | 600 | F4 | 12.972 | 21 | −11.53539 | −0.005 | 0.0042 |
| VASP | r2scan+rvv10 | 600 | F4 | 12.972 | 105 | −11.53543 | −0.076 | 0.0053 |
| VASP | r2scan+rvv10 (spin) | 500 | O2F2 | 15.709 | 42 | −17.52828 |  | 0.2656 |
| VASP | r2scan+rvv10 | 600 | O2F2 | 13.912 | 31 | −17.57088 | 0.051 | 0.0394 |
| VASP | r2scan+rvv10 | 600 | O2F2 | 13.297 | 31 | −17.58310 | 0.087 | 0.0376 |
| VASP | r2scan+rvv10 | 600 | O2F2 | 13.282 | 36 | −17.58127 | 0.018 | 0.0275 |
| VASP | r2scan+rvv10 | 600 | O2F2 | 13.282 | 196 | −17.58132 | −0.011 | 0.0274 |
| VASP | r2scan+rvv10 (spin) | 500 | Zn2F4 | 11.515 | 15 | −43.90478 |  | 0.0088 |
| VASP | r2scan+rvv10 | 600 | Zn2F4 | 11.451 | 12 | −43.88317 | −0.114 | 0.0015 |
| VASP | r2scan+rvv10 | 600 | Zn2F4 | 11.451 | 42 | −43.88317 | −0.103 | 0.0016 |
| VASP | r2scan+rvv10 (spin) | 500 | Zn4O2F14 | 14.421 | 11 | −107.95949 |  | 0.8518 |
| VASP | r2scan+rvv10 (spin) | 600 | Zn4O2F14 | 12.522 | 11 | −108.29382 | −0.068 | 0.0202 |
| VASP | r2scan+rvv10 (spin) | 600 | Zn4O2F14 | 12.565 | 13 | −108.29684 | 0.017 | 0.0290 |
| VASP | r2scan+rvv10 (spin) | 600 | Zn4O2F14 | 12.565 | 68 | −108.29509 | −0.035 | 0.0306 |
| VASP | r2scan+rvv10 (spin) | 500 | Zn4O2F14 | 12.693 | 14 | −106.74902 |  | 0.0383 |
| VASP | r2scan+rvv10 | 600 | Zn4O2F14 | 12.673 | 9 | −106.71201 | 0.018 | 0.0178 |
| VASP | r2scan+rvv10 | 600 | Zn4O2F14 | 12.693 | 21 | −106.71373 | −0.138 | 0.0116 |
